# Inelastic neutron scattering: AlAsXeO5, polymorph S6

The nominal charges in AlAsXeO5 are Al +3, As +5, Xe +2 and O -2.

Inelastic neutron scattering of polymorph S6: peaks of a powder's coherent one-phonon spectrum at 20 K, from the learned potential's phonons, averaged over Q from 2 to 10 1/Å
A peak is a bin, 1.29 meV wide, that stands over three combined standard errors above the dip between it and any higher one. The search starts after the first bin that lies wholly above 0.1 THz, and at most the ten highest are listed.
| Energy (meV) | THz | S (fm² per meV and atom) | Standard error of S over ten batches of directions |
| --- | --- | --- | --- |
| 9.7 | 2.35 | 0.1941 | ±0.0082 |
| 14.9 | 3.60 | 0.3123 | ±0.0070 |
| 25.2 | 6.10 | 0.0430 | ±0.0021 |
| 29.1 | 7.04 | 0.0384 | ±0.0015 |
| 36.9 | 8.91 | 0.0358 | ±0.0014 |
| 42.0 | 10.16 | 0.0483 | ±0.0008 |
| 75.6 | 18.29 | 0.0319 | ±0.0007 |
| 120.9 | 29.24 | 0.0388 | ±0.0011 |
| 124.8 | 30.17 | 0.0177 | ±0.0005 |
| 131.3 | 31.74 | 0.0195 | ±0.0005 |

Limits and warnings
The bars cover the sampling alone. Incoherent scattering, absorption, scattering by several phonons and the modes' widths are left out, as is which Q and E an instrument can reach.
With the force constants interpolated between the supercell's own wave vectors, S6 has imaginary modes down to 0.34i THz, which are left out of any sum that meets them. At q = (0, 0, 1/2) in the conventional cell's reciprocal axes, interpolation gives 0.34i THz, and a supercell that holds that wave vector gives 0.19 THz. So that mode is an artefact of the interpolation. False softness tends to overstate the atoms' thermal motion, and makes other values that hang on the lowest modes less sure.
In S6 51% of the rms force at 300 K isn't harmonic, so its values at that temperature and above are rough.
For Xe in S6 44% of the rms force isn't harmonic at 100 K, so that element's motion is rough from there.
No separate long-range electric term is added to the phonons, so the splitting of longitudinal from transverse optical modes is missing at Γ and rough near it.
The potential has no spins, and magnetic scattering is left out.

Wall time and hardware
The phonons, the pair distributions and the neutron spectra together, in the learned potential, for S6 (64 atoms in the cell): 42 s on one H100 and 20 CPU cores, both shared with up to five other calculations.
